# A search for the first reaction for F1-1: KRb3Ca6Au2F18

Its self-consistent runs, the preliminary ones and those for corrections included. Energies and band edges depend on the cutoff and k-points, and different programs and functionals share no zero
| Program | Functional | Cutoff (eV) | Cell | Å³/atom | k-points | Energy (eV) | Pressure (GPa) | Largest force (eV/Å) |
| --- | --- | --- | --- | --- | --- | --- | --- | --- |
| VASP | r2scan+rvv10 (spin) | 500 | Ca1F2 | 13.533 | 10 | −30.16720 |  | 0.0000 |
| VASP | r2scan+rvv10 | 600 | Ca1F2 | 13.219 | 8 | −30.17696 | 0.033 | 0.0000 |
| VASP | r2scan+rvv10 | 600 | Ca1F2 | 13.219 | 29 | −30.17706 | 0.017 | 0.0000 |
| VASP | r2scan+rvv10 (spin) | 500 | K1F1 | 18.802 | 10 | −16.90107 |  | 0.0000 |
| VASP | r2scan+rvv10 | 600 | K1F1 | 18.371 | 10 | −16.90203 | 0.036 | 0.0000 |
| VASP | r2scan+rvv10 | 600 | K1F1 | 18.371 | 29 | −16.90196 | 0.000 | 0.0000 |
| VASP | r2scan+rvv10 (spin) | 500 | K2Au2F8 | 16.993 | 6 | −161.17452 |  | 0.0229 |
| VASP | r2scan+rvv10 | 600 | K2Au2F8 | 16.448 | 5 | −161.18798 | 0.047 | 0.0065 |
| VASP | r2scan+rvv10 | 600 | K2Au2F8 | 16.448 | 18 | −161.18787 | 0.052 | 0.0057 |
| VASP | r2scan+rvv10 (spin) | 500 | Rb1Ca1F3 | 17.588 | 8 | −54.77067 |  | 0.0000 |
| VASP | r2scan+rvv10 | 600 | Rb1Ca1F3 | 17.333 | 6 | −54.78184 | −0.008 | 0.0000 |
| VASP | r2scan+rvv10 | 600 | Rb1Ca1F3 | 17.333 | 19 | −54.78236 | −0.062 | 0.0000 |
| VASP | r2scan+rvv10 (spin) | 500 | Rb4Ca4F12 | 17.568 | 8 | −219.20871 |  | 0.0180 |
| VASP | r2scan+rvv10 | 600 | Rb4Ca4F12 | 17.202 | 5 | −219.17446 | −0.019 | 0.0074 |
| VASP | r2scan+rvv10 | 600 | Rb4Ca4F12 | 17.202 | 20 | −219.17476 | −0.026 | 0.0067 |
| VASP | r2scan+rvv10 (spin) | 500 | Al10O16 | 9.125 | 8 | −240.58110 |  | 0.3450 |
| VASP | r2scan+rvv10 (spin) | 600 | Al10O16 | 9.067 | 8 | −240.60409 | 0.070 | 0.0062 |
| VASP | r2scan+rvv10 | 500 | Al10O16 | 9.067 | 10 | −240.20854 |  | 0.4591 |
| VASP | r2scan+rvv10 (spin) | 500 | Al10O16 | 9.067 | 10 | −240.61187 |  | 0.0062 |
| VASP | r2scan+rvv10 (spin) | 500 | Al10O16 | 9.067 | 10 | −240.59540 |  | 0.0713 |
| VASP | r2scan+rvv10 (spin) | 500 | Al10O16 | 9.067 | 18 | −240.59589 |  | 0.0715 |
| VASP | r2scan+rvv10 (spin) | 600 | Al10O16 | 9.067 | 24 | −240.60616 | 0.078 | 0.0064 |
| VASP | r2scan+rvv10 (spin) | 500 | Al4O6 | 8.514 | 13 | −95.09788 |  | 0.0292 |
| VASP | r2scan+rvv10 | 600 | Al4O6 | 8.441 | 10 | −95.10422 | 0.030 | 0.0027 |
| VASP | r2scan+rvv10 | 600 | Al4O6 | 8.441 | 32 | −95.10554 | 0.064 | 0.0028 |
| VASP | r2scan+rvv10 (spin) | 500 | Al4O6 | 9.364 | 20 | −94.79500 |  | 0.0631 |
| VASP | r2scan+rvv10 | 600 | Al4O6 | 9.300 | 13 | −94.79479 | 0.026 | 0.0050 |
| VASP | r2scan+rvv10 | 600 | Al4O6 | 9.300 | 69 | −94.79680 | 0.010 | 0.0049 |
| VASP | r2scan+rvv10 (spin) | 500 | Al16O24 | 8.998 | 8 | −379.15759 |  | 0.0680 |
| VASP | r2scan+rvv10 | 600 | Al16O24 | 8.921 | 6 | −379.18509 | −0.020 | 0.0148 |
| VASP | r2scan+rvv10 | 600 | Al16O24 | 8.921 | 18 | −379.18873 | 0.034 | 0.0150 |
| VASP | r2scan+rvv10 (spin) | 500 | K2Al22O34 | 10.652 | 4 | −550.91087 |  | 0.0765 |
| VASP | r2scan+rvv10 | 600 | K2Al22O34 | 10.560 | 3 | −550.91784 | 0.015 | 0.0062 |
| VASP | r2scan+rvv10 | 600 | K2Al22O34 | 10.560 | 12 | −550.92272 | 0.004 | 0.0052 |
| VASP | r2scan+rvv10 (spin) | 500 | Ca2Au4O8 | 13.054 | 6 | −284.96623 |  | 0.0397 |
| VASP | r2scan+rvv10 | 600 | Ca2Au4O8 | 12.790 | 5 | −285.01694 | 0.095 | 0.0088 |
| VASP | r2scan+rvv10 | 600 | Ca2Au4O8 | 12.790 | 21 | −285.01697 | 0.059 | 0.0092 |
| VASP | r2scan+rvv10 (spin) | 500 | K1Rb2Al1F6 | 16.184 | 4 | −98.33321 |  | 0.0080 |
| VASP | r2scan+rvv10 | 600 | K1Rb2Al1F6 | 15.863 | 4 | −98.32463 | 0.011 | 0.0024 |
| VASP | r2scan+rvv10 | 600 | K1Rb2Al1F6 | 15.863 | 10 | −98.32615 | 0.026 | 0.0003 |
| VASP | r2scan+rvv10 (spin) | 500 | Al5F30Rb15 | 16.714 | 4 | −528.99821 |  | 0.0995 |
| VASP | r2scan+rvv10 | 600 | Al5F30Rb15 | 16.567 | 3 | −528.91248 | 0.014 | 0.0061 |
| VASP | r2scan+rvv10 | 600 | Al5F30Rb15 | 16.567 | 9 | −528.91248 | 0.007 | 0.0067 |
